# A search for the easiest hydrolysis for F2-407: Zn5Fe5Co5Br24O3

Its self-consistent runs, the preliminary ones and those for corrections included. Energies and band edges depend on the cutoff and k-points, and different programs and functionals share no zero
| Program | Functional | Cutoff (eV) | Cell | Å³/atom | k-points | Energy (eV) | Pressure (GPa) | Largest force (eV/Å) |
| --- | --- | --- | --- | --- | --- | --- | --- | --- |
| VASP | r2scan+rvv10 (spin) | 500 | Co1Br2 | 25.939 | 12 | −41.90382 |  | 0.0261 |
| VASP | r2scan+rvv10 (spin) | 600 | Co1Br2 | 24.451 | 12 | −41.95502 | −0.033 | 0.0028 |
| VASP | r2scan+rvv10 | 500 | Co1Br2 | 24.451 | 12 | −40.50847 |  | 0.7872 |
| VASP | r2scan+rvv10 (spin) | 500 | Co1Br2 | 24.451 | 12 | −41.91760 |  | 0.0022 |
| VASP | r2scan+rvv10 (spin) | 500 | Co2Br4 | 24.451 | 13 | −83.82967 |  | 0.0178 |
| VASP | r2scan+rvv10 (spin) | 500 | Co1Br2 | 24.451 | 14 | −41.91975 |  | 0.0021 |
| VASP | r2scan+rvv10 (spin) | 500 | Co2Br4 | 24.451 | 7 | −83.84772 |  | 0.0096 |
| VASP | r2scan+rvv10 (spin) | 500 | Co2Br4 | 24.451 | 16 | −83.82930 |  | 0.0165 |
| VASP | r2scan+rvv10 (spin) | 600 | Co2Br4 | 24.451 | 25 | −83.92228 | −0.144 | 0.0092 |
| VASP | r2scan+rvv10 (spin) | 500 | Fe1Br2 | 27.953 | 21 | −43.25956 |  | 0.1040 |
| VASP | r2scan+rvv10 (spin) | 600 | Fe1Br2 | 25.204 | 34 | −43.48285 | −0.083 | 0.0092 |
| VASP | r2scan+rvv10 (spin) | 600 | Fe1Br2 | 25.177 | 21 | −43.47903 | −0.070 | 0.0049 |
| VASP | r2scan+rvv10 (spin) | 600 | Fe1Br2 | 25.177 | 78 | −43.35468 | −0.885 | 0.0967 |
| VASP | r2scan+rvv10 | 500 | Fe1Br2 | 25.177 | 53 | −41.77652 |  | 1.3097 |
| VASP | r2scan+rvv10 (spin) | 500 | Fe1Br2 | 25.177 | 53 | −43.29025 |  | 0.0918 |
| VASP | r2scan+rvv10 (spin) | 500 | Fe2Br4 | 25.177 | 30 | −86.85153 |  | 0.0278 |
| VASP | r2scan+rvv10 (spin) | 500 | Fe2Br4 | 25.177 | 46 | −86.80545 |  | 0.1073 |
| VASP | r2scan+rvv10 (spin) | 500 | Fe2Br4 | 25.177 | 32 | −86.57843 |  | 0.0852 |
| VASP | r2scan+rvv10 (spin) | 500 | Fe1Br2 | 25.177 | 60 | −43.28618 |  | 0.0898 |
| VASP | r2scan+rvv10 (spin) | 500 | Fe2Br4 | 25.177 | 34 | −86.43829 |  | 0.0760 |
| VASP | r2scan+rvv10 (spin) | 500 | Fe1Br2 | 25.177 | 60 | −43.28943 |  | 0.0910 |
| VASP | r2scan+rvv10 (spin) | 500 | Fe2Br4 | 25.177 | 50 | −86.84550 |  | 0.0437 |
| VASP | r2scan+rvv10 (spin) | 500 | Fe4Br8 | 25.177 | 20 | −173.61436 |  | 0.1052 |
| VASP | r2scan+rvv10 (spin) | 500 | Fe1Br2 | 25.177 | 57 | −43.29337 |  | 0.0927 |
| VASP | r2scan+rvv10 (spin) | 600 | Fe2Br4 | 25.072 | 11 | −86.92992 | 0.058 | 0.0086 |
| VASP | r2scan+rvv10 (spin) | 600 | Fe2Br4 | 25.068 | 14 | −86.96673 | −0.043 | 0.0012 |
| VASP | r2scan+rvv10 (spin) | 600 | Fe2Br4 | 25.068 | 46 | −86.56007 | −0.333 | 0.0472 |
| VASP | r2scan+rvv10 (spin) | 600 | Fe2Br4 | 25.068 | 91 | −86.56278 | −0.345 | 0.0470 |
| VASP | r2scan+rvv10 (spin) | 600 | Fe2Br4 | 25.128 | 91 | −86.94510 | −0.029 | 0.0085 |
| VASP | r2scan+rvv10 (spin) | 500 | Fe1Br2 | 27.953 | 53 | −43.25395 |  | 0.1001 |
| VASP | r2scan+rvv10 (spin) | 500 | Fe2Br4 | 27.953 | 34 | −86.35913 |  | 0.1101 |
| VASP | r2scan+rvv10 (spin) | 500 | Fe1Br2 | 27.953 | 60 | −43.25279 |  | 0.1001 |
| VASP | r2scan+rvv10 (spin) | 500 | Zn16Br32 | 32.265 | 3 | −602.11630 |  | 0.0382 |
| VASP | r2scan+rvv10 | 600 | Zn16Br32 | 28.784 | 3 | −602.57781 | 0.052 | 0.0067 |
| VASP | r2scan+rvv10 | 600 | Zn16Br32 | 28.829 | 3 | −602.57741 | −0.012 | 0.0020 |
| VASP | r2scan+rvv10 | 600 | Zn16Br32 | 28.829 | 5 | −602.65208 | 0.023 | 0.0067 |
| VASP | r2scan+rvv10 (spin) | 500 | Fe1Co1 | 11.441 | 19 | −29.52657 |  | 0.0000 |
| VASP | r2scan+rvv10 (spin) | 600 | Fe1Co1 | 11.267 | 40 | −29.61465 | 0.465 | 0.0000 |
| VASP | r2scan+rvv10 | 500 | Fe1Co1 | 11.267 | 85 | −27.00465 |  | 0.0000 |
| VASP | r2scan+rvv10 (spin) | 500 | Fe1Co1 | 11.267 | 85 | −29.52119 |  | 0.0000 |
| VASP | r2scan+rvv10 (spin) | 500 | Fe2Co2 | 11.267 | 45 | −57.33778 |  | 0.0000 |
| VASP | r2scan+rvv10 (spin) | 500 | Fe2Co2 | 11.267 | 189 | −57.02414 |  | 0.0000 |
| VASP | r2scan+rvv10 (spin) | 500 | Fe2Co2 | 11.267 | 115 | −57.51061 |  | 1.0443 |
| VASP | r2scan+rvv10 (spin) | 500 | Fe4Co4 | 11.267 | 65 | −114.41456 |  | 0.0000 |
| VASP | r2scan+rvv10 (spin) | 500 | Fe4Co4 | 11.267 | 65 | −118.08455 |  | 0.0000 |
| VASP | r2scan+rvv10 (spin) | 600 | Fe1Co1 | 11.267 | 168 | −29.61824 | 0.416 | 0.0000 |
| VASP | r2scan+rvv10 (spin) | 500 | Fe6O8 | 10.751 | 4 | −159.30043 |  | 0.0158 |
| VASP | r2scan+rvv10 (spin) | 600 | Fe6O8 | 10.684 | 8 | −159.68650 | 0.069 | 0.0109 |
| VASP | r2scan+rvv10 | 500 | Fe6O8 | 10.684 | 10 | −150.12415 |  | 0.5139 |
| VASP | r2scan+rvv10 (spin) | 500 | Fe6O8 | 10.684 | 10 | −159.29487 |  | 0.0166 |
| VASP | r2scan+rvv10 (spin) | 500 | Fe6O8 | 10.684 | 18 | −159.90878 |  | 0.4779 |
| VASP | r2scan+rvv10 (spin) | 500 | Fe6O8 | 10.684 | 10 | −160.63191 |  | 0.5359 |
| VASP | r2scan+rvv10 (spin) | 600 | Fe6O8 | 10.322 | 8 | −161.19161 | 0.024 | 0.0008 |
| VASP | r2scan+rvv10 (spin) | 600 | Fe6O8 | 10.322 | 20 | −161.19141 | −0.155 | 0.0283 |
| VASP | r2scan+rvv10 (spin) | 500 | Co1Br2 | 27.670 | 21 | −41.87142 |  | 0.0105 |
| VASP | r2scan+rvv10 (spin) | 600 | Co1Br2 | 24.403 | 18 | −41.95515 | −0.082 | 0.0071 |
| VASP | r2scan+rvv10 (spin) | 600 | Co1Br2 | 24.368 | 18 | −41.95374 | 0.041 | 0.0013 |
| VASP | r2scan+rvv10 | 500 | Co1Br2 | 24.368 | 21 | −40.49666 |  | 0.7945 |
| VASP | r2scan+rvv10 (spin) | 500 | Co1Br2 | 24.368 | 21 | −41.91926 |  | 0.0030 |
| VASP | r2scan+rvv10 (spin) | 500 | Co2Br4 | 24.368 | 18 | −83.82878 |  | 0.0180 |
| VASP | r2scan+rvv10 (spin) | 500 | Co1Br2 | 24.368 | 21 | −41.91989 |  | 0.0033 |
| VASP | r2scan+rvv10 (spin) | 500 | Co2Br4 | 24.368 | 12 | −83.84573 |  | 0.0102 |
| VASP | r2scan+rvv10 (spin) | 500 | Co1Br2 | 24.368 | 21 | −41.91866 |  | 0.0033 |
| VASP | r2scan+rvv10 (spin) | 500 | Co2Br4 | 24.368 | 20 | −83.82981 |  | 0.0153 |
| VASP | r2scan+rvv10 (spin) | 500 | Co1Br2 | 24.368 | 26 | −41.91823 |  | 0.0017 |
| VASP | r2scan+rvv10 (spin) | 600 | Co2Br4 | 24.172 | 9 | −83.92082 | −0.038 | 0.0020 |
| VASP | r2scan+rvv10 (spin) | 600 | Co2Br4 | 24.172 | 50 | −83.92271 | 0.018 | 0.0023 |
| VASP | r2scan+rvv10 (spin) | 500 | Co1Br2 | 27.670 | 53 | −41.87150 |  | 0.0114 |
| VASP | r2scan+rvv10 (spin) | 500 | Co2Br4 | 27.670 | 34 | −83.72855 |  | 0.0090 |
| VASP | r2scan+rvv10 (spin) | 500 | Co1Br2 | 27.670 | 60 | −41.87136 |  | 0.0106 |
| VASP | r2scan+rvv10 (spin) | 500 | Fe1Br2 | 27.713 | 12 | −43.23833 |  | 0.0829 |
| VASP | r2scan+rvv10 (spin) | 600 | Fe1Br2 | 24.660 | 24 | −43.35146 | 0.010 | 0.0027 |
| VASP | r2scan+rvv10 (spin) | 600 | Fe1Br2 | 24.644 | 24 | −43.35137 | 0.007 | 0.0002 |
| VASP | r2scan+rvv10 | 500 | Fe1Br2 | 24.644 | 31 | −41.86005 |  | 1.3206 |
| VASP | r2scan+rvv10 (spin) | 500 | Fe1Br2 | 24.644 | 31 | −43.30687 |  | 0.0009 |
| VASP | r2scan+rvv10 (spin) | 500 | Fe2Br4 | 24.644 | 43 | −86.82554 |  | 0.0683 |
| VASP | r2scan+rvv10 (spin) | 500 | Fe1Br2 | 24.644 | 38 | −43.30623 |  | 0.0004 |
| VASP | r2scan+rvv10 (spin) | 500 | Fe2Br4 | 24.644 | 19 | −86.61919 |  | 0.0047 |
| VASP | r2scan+rvv10 (spin) | 500 | Fe2Br4 | 24.644 | 39 | −86.46294 |  | 0.0678 |
| VASP | r2scan+rvv10 (spin) | 500 | Fe1Br2 | 24.640 | 47 | −43.28782 |  | 0.0412 |
| VASP | r2scan+rvv10 (spin) | 500 | Fe1Br2 | 24.644 | 24 | −43.29173 |  | 0.0047 |
| VASP | r2scan+rvv10 (spin) | 500 | Fe1Br2 | 24.640 | 47 | −43.28959 |  | 0.0386 |
| VASP | r2scan+rvv10 (spin) | 500 | Fe2Br4 | 24.640 | 38 | −86.84457 |  | 0.0887 |
| VASP | r2scan+rvv10 (spin) | 500 | Fe2Br4 | 24.640 | 38 | −86.83941 |  | 0.0341 |
| VASP | r2scan+rvv10 (spin) | 600 | Fe2Br4 | 25.026 | 13 | −86.94225 | −0.031 | 0.0109 |
| VASP | r2scan+rvv10 (spin) | 600 | Fe2Br4 | 24.994 | 23 | −86.96816 | 0.016 | 0.0040 |
| VASP | r2scan+rvv10 (spin) | 600 | Fe2Br4 | 25.026 | 40 | −86.57708 | −0.447 | 0.1206 |
| VASP | r2scan+rvv10 (spin) | 600 | Fe2Br4 | 25.026 | 85 | −86.94349 | 0.134 | 0.0102 |
| VASP | r2scan+rvv10 (spin) | 600 | Fe2Br4 | 24.994 | 68 | −86.96907 | 0.155 | 0.0032 |
| VASP | r2scan+rvv10 (spin) | 500 | Fe1Br2 | 27.713 | 28 | −43.25767 |  | 0.0823 |
| VASP | r2scan+rvv10 (spin) | 500 | Fe2Br4 | 27.713 | 34 | −86.74736 |  | 0.0643 |
| VASP | r2scan+rvv10 (spin) | 500 | Fe1Br2 | 27.713 | 29 | −43.26091 |  | 0.0846 |
| VASP | r2scan+rvv10 (spin) | 500 | Fe1Br2 | 24.994 | 56 | −43.28435 |  | 0.0620 |
| VASP | r2scan+rvv10 (spin) | 500 | Fe2Br4 | 24.994 | 28 | −86.85393 |  | 0.0086 |
| VASP | r2scan+rvv10 (spin) | 500 | Fe1Br2 | 24.994 | 56 | −43.41373 |  | 0.0892 |
| VASP | r2scan+rvv10 (spin) | 500 | Fe2Br4 | 24.994 | 28 | −86.82930 |  | 0.0751 |
| VASP | r2scan+rvv10 (spin) | 500 | Fe2Br4 | 24.994 | 28 | −86.85354 |  | 0.0049 |
| VASP | r2scan+rvv10 (spin) | 500 | Fe2Br4 | 24.994 | 28 | −86.85026 |  | 0.0504 |
| VASP | r2scan+rvv10 (spin) | 500 | Fe2Br4 | 24.994 | 28 | −86.85166 |  | 0.0444 |
| VASP | r2scan+rvv10 (spin) | 600 | Fe2Br4 | 25.004 | 23 | −86.96786 | −0.011 | 0.0075 |
| VASP | r2scan+rvv10 (spin) | 600 | Fe2Br4 | 25.004 | 68 | −86.96889 | 0.120 | 0.0085 |
| VASP | r2scan+rvv10 (spin) | 500 | Co4Fe3 | 11.392 | 15 | −102.34372 |  | 0.2211 |
| VASP | r2scan+rvv10 (spin) | 600 | Co4Fe3 | 11.193 | 21 | −102.79098 | 0.236 | 0.0144 |
| VASP | r2scan+rvv10 | 500 | Co4Fe3 | 11.193 | 40 | −94.14647 |  | 0.0155 |
| VASP | r2scan+rvv10 (spin) | 500 | Co4Fe3 | 11.193 | 40 | −102.43552 |  | 0.0932 |
| VASP | r2scan+rvv10 (spin) | 500 | Co4Fe3 | 11.193 | 40 | −100.72948 |  | 0.7943 |
| VASP | r2scan+rvv10 (spin) | 500 | Co4Fe3 | 11.193 | 40 | −99.20330 |  | 0.9741 |
| VASP | r2scan+rvv10 (spin) | 500 | Co4Fe3 | 11.193 | 40 | −100.72038 |  | 0.2774 |
| VASP | r2scan+rvv10 (spin) | 500 | Co4Fe3 | 11.193 | 40 | −102.43552 |  | 0.0964 |
| VASP | r2scan+rvv10 (spin) | 500 | Co8Fe6 | 11.193 | 51 | −198.19064 |  | 0.2708 |
| VASP | r2scan+rvv10 (spin) | 500 | Co4Fe3 | 11.193 | 51 | −102.45647 |  | 0.0573 |
| VASP | r2scan+rvv10 (spin) | 500 | Co8Fe6 | 11.193 | 28 | −203.58540 |  | 0.5547 |
| VASP | r2scan+rvv10 (spin) | 500 | Co8Fe6 | 11.193 | 51 | −198.39529 |  | 0.3334 |
| VASP | r2scan+rvv10 (spin) | 600 | Co4Fe3 | 11.193 | 72 | −102.80387 | 0.191 | 0.0342 |
| VASP | r2scan+rvv10 (spin) | 500 | Fe6O8 | 10.750 | 4 | −159.30087 |  | 0.0316 |
| VASP | r2scan+rvv10 (spin) | 600 | Fe6O8 | 10.683 | 8 | −159.68686 | −0.017 | 0.0126 |
| VASP | r2scan+rvv10 | 500 | Fe6O8 | 10.683 | 10 | −150.12863 |  | 0.5131 |
| VASP | r2scan+rvv10 (spin) | 500 | Fe6O8 | 10.683 | 10 | −159.29548 |  | 0.0145 |
| VASP | r2scan+rvv10 (spin) | 500 | Fe6O8 | 10.683 | 18 | −159.90998 |  | 0.4771 |
| VASP | r2scan+rvv10 (spin) | 500 | Fe6O8 | 10.683 | 10 | −160.63378 |  | 0.5348 |
| VASP | r2scan+rvv10 (spin) | 600 | Fe6O8 | 10.308 | 8 | −161.18988 | 0.268 | 0.0123 |
| VASP | r2scan+rvv10 (spin) | 600 | Fe6O8 | 10.308 | 20 | −161.19235 | 0.135 | 0.0396 |
| VASP | r2scan+rvv10 | 600 | O1H2 | 650.000 | 1 | −15.06425 | −0.002 | 0.0013 |
| VASP | r2scan+rvv10 | 600 | O1H2 | 650.000 | 1 | −15.06426 | −0.002 | 0.0012 |
| VASP | r2scan+rvv10 | 600 | H1Br1 | 975.000 | 1 | −16.70240 | −0.000 | 0.0005 |
| VASP | r2scan+rvv10 (spin) | 500 | Fe2H2O4 | 8.320 | 20 | −71.53694 |  | 0.0979 |
| VASP | r2scan+rvv10 (spin) | 600 | Fe2H2O4 | 8.322 | 20 | −71.67194 | −0.087 | 0.0086 |
| VASP | r2scan+rvv10 (spin) | 600 | Fe2H2O4 | 8.322 | 84 | −71.67266 | −0.097 | 0.0071 |
| VASP | r2scan+rvv10 | 500 | Fe2H2O4 | 8.322 | 36 | −68.78010 |  | 0.9335 |
| VASP | r2scan+rvv10 (spin) | 500 | Fe2H2O4 | 8.322 | 36 | −71.53951 |  | 0.0466 |
| VASP | r2scan+rvv10 (spin) | 500 | Fe2H2O4 | 8.322 | 36 | −72.09621 |  | 0.3362 |
| VASP | r2scan+rvv10 (spin) | 500 | Fe4H4O8 | 8.322 | 26 | −143.74917 |  | 0.3627 |
| VASP | r2scan+rvv10 (spin) | 500 | Fe4H4O8 | 8.322 | 22 | −143.39495 |  | 0.2225 |
| VASP | r2scan+rvv10 (spin) | 500 | Fe4H4O8 | 8.322 | 22 | −143.97231 |  | 0.5192 |
| VASP | r2scan+rvv10 (spin) | 500 | Fe4H4O8 | 8.322 | 25 | −143.68582 |  | 0.4405 |
| VASP | r2scan+rvv10 (spin) | 500 | Fe2H2O4 | 8.322 | 36 | −71.53782 |  | 0.0467 |
| VASP | r2scan+rvv10 (spin) | 500 | Fe4H4O8 | 8.322 | 26 | −143.73523 |  | 0.3840 |
| VASP | r2scan+rvv10 (spin) | 600 | Fe2H2O4 | 8.154 | 16 | −72.27920 | −0.006 | 0.0033 |
| VASP | r2scan+rvv10 (spin) | 500 | Co1Br2 | 26.897 | 10 | −41.88705 |  | 0.0210 |
| VASP | r2scan+rvv10 (spin) | 600 | Co1Br2 | 24.509 | 8 | −41.95615 | 0.004 | 0.0004 |
| VASP | r2scan+rvv10 (spin) | 600 | Co1Br2 | 24.420 | 8 | −41.95649 | −0.012 | 0.0053 |
| VASP | r2scan+rvv10 | 500 | Co1Br2 | 24.420 | 10 | −40.48097 |  | 0.7549 |
| VASP | r2scan+rvv10 (spin) | 500 | Co1Br2 | 24.420 | 10 | −41.91906 |  | 0.0059 |
| VASP | r2scan+rvv10 (spin) | 500 | Co2Br4 | 24.420 | 13 | −83.82383 |  | 0.0160 |
| VASP | r2scan+rvv10 (spin) | 500 | Co2Br4 | 24.420 | 8 | −83.84572 |  | 0.0113 |
| VASP | r2scan+rvv10 (spin) | 500 | Co1Br2 | 24.420 | 16 | −41.91915 |  | 0.0057 |
| VASP | r2scan+rvv10 (spin) | 500 | Co2Br4 | 24.420 | 21 | −83.82921 |  | 0.0129 |
| VASP | r2scan+rvv10 (spin) | 500 | Co1Br2 | 24.420 | 20 | −41.91956 |  | 0.0063 |
| VASP | r2scan+rvv10 (spin) | 600 | Co2Br4 | 24.420 | 20 | −83.92029 | −0.023 | 0.0118 |
| VASP | r2scan+rvv10 (spin) | 500 | Co1Br2 | 26.897 | 28 | −41.88734 |  | 0.0207 |
| VASP | r2scan+rvv10 (spin) | 500 | Co2Br4 | 26.897 | 36 | −83.76094 |  | 0.0405 |
| VASP | r2scan+rvv10 (spin) | 500 | Fe1Br2 | 26.829 | 10 | −43.28601 |  | 0.0400 |
| VASP | r2scan+rvv10 (spin) | 600 | Fe1Br2 | 24.727 | 16 | −43.35136 | −0.005 | 0.0005 |
| VASP | r2scan+rvv10 (spin) | 600 | Fe1Br2 | 24.581 | 16 | −43.35106 | 0.062 | 0.0003 |
| VASP | r2scan+rvv10 | 500 | Fe1Br2 | 24.581 | 28 | −41.86503 |  | 1.3171 |
| VASP | r2scan+rvv10 (spin) | 500 | Fe1Br2 | 24.581 | 28 | −43.30194 |  | 0.0010 |
| VASP | r2scan+rvv10 (spin) | 500 | Fe2Br4 | 24.581 | 46 | −86.81966 |  | 0.0678 |
| VASP | r2scan+rvv10 (spin) | 500 | Fe1Br2 | 24.581 | 35 | −43.31137 |  | 0.0064 |
| VASP | r2scan+rvv10 (spin) | 500 | Fe2Br4 | 24.581 | 16 | −86.60872 |  | 0.0038 |
| VASP | r2scan+rvv10 (spin) | 500 | Fe2Br4 | 24.581 | 42 | −86.82202 |  | 0.0686 |
| VASP | r2scan+rvv10 (spin) | 500 | Fe1Br2 | 24.577 | 34 | −43.28760 |  | 0.0448 |
| VASP | r2scan+rvv10 (spin) | 500 | Fe1Br2 | 24.581 | 16 | −43.29142 |  | 0.0044 |
| VASP | r2scan+rvv10 (spin) | 500 | Fe1Br2 | 24.577 | 34 | −43.28902 |  | 0.0425 |
| VASP | r2scan+rvv10 (spin) | 500 | Fe2Br4 | 24.577 | 20 | −86.44982 |  | 0.0423 |
| VASP | r2scan+rvv10 (spin) | 500 | Fe2Br4 | 24.577 | 20 | −86.80451 |  | 0.0398 |
| VASP | r2scan+rvv10 (spin) | 600 | Fe2Br4 | 25.364 | 13 | −86.96359 | −0.074 | 0.0085 |
| VASP | r2scan+rvv10 (spin) | 600 | Fe2Br4 | 25.364 | 42 | −86.96396 | −0.080 | 0.0085 |
| VASP | r2scan+rvv10 (spin) | 500 | Fe1Co1 | 11.238 | 30 | −29.50171 |  | 0.0000 |
| VASP | r2scan+rvv10 (spin) | 600 | Fe1Co1 | 11.275 | 90 | −29.62016 | −0.062 | 0.0000 |
| VASP | r2scan+rvv10 | 500 | Fe1Co1 | 11.275 | 168 | −27.00294 |  | 0.0000 |
| VASP | r2scan+rvv10 (spin) | 500 | Fe1Co1 | 11.275 | 168 | −29.51557 |  | 0.0000 |
| VASP | r2scan+rvv10 (spin) | 500 | Fe2Co2 | 11.275 | 102 | −57.33475 |  | 0.0000 |
| VASP | r2scan+rvv10 (spin) | 500 | Fe1Co1 | 11.275 | 201 | −29.51371 |  | 0.0000 |
| VASP | r2scan+rvv10 (spin) | 500 | Fe2Co2 | 11.275 | 160 | −57.02420 |  | 0.0000 |
| VASP | r2scan+rvv10 (spin) | 500 | Fe1Co1 | 11.275 | 180 | −29.51478 |  | 0.0000 |
| VASP | r2scan+rvv10 (spin) | 500 | Fe2Co2 | 11.275 | 180 | −57.50627 |  | 1.0326 |
| VASP | r2scan+rvv10 (spin) | 500 | Fe1Co1 | 11.275 | 180 | −29.51688 |  | 0.0000 |
| VASP | r2scan+rvv10 (spin) | 500 | Fe4Co4 | 11.275 | 93 | −114.41502 |  | 0.0000 |
| VASP | r2scan+rvv10 (spin) | 500 | Fe4Co4 | 11.275 | 93 | −118.05491 |  | 0.0000 |
| VASP | r2scan+rvv10 (spin) | 600 | Fe1Co1 | 11.275 | 392 | −29.61837 | 0.271 | 0.0000 |
| VASP | r2scan+rvv10 (spin) | 500 | Fe4O6 | 10.229 | 13 | −111.10627 |  | 0.0813 |
| VASP | r2scan+rvv10 (spin) | 600 | Fe4O6 | 10.246 | 13 | −111.38241 | 0.034 | 0.0098 |
| VASP | r2scan+rvv10 (spin) | 600 | Fe4O6 | 10.246 | 32 | −111.38109 | 0.055 | 0.0086 |
| VASP | r2scan+rvv10 | 500 | Fe4O6 | 10.246 | 16 | −105.29723 |  | 0.7244 |
| VASP | r2scan+rvv10 (spin) | 500 | Fe4O6 | 10.246 | 16 | −111.11388 |  | 0.0334 |
| VASP | r2scan+rvv10 (spin) | 500 | Fe4O6 | 10.246 | 16 | −112.62923 |  | 0.1549 |
| VASP | r2scan+rvv10 (spin) | 500 | Fe4O6 | 10.246 | 16 | −112.04611 |  | 0.2179 |
| VASP | r2scan+rvv10 (spin) | 500 | Fe4O6 | 10.246 | 16 | −111.85858 |  | 0.4332 |
| VASP | r2scan+rvv10 (spin) | 500 | Fe8O12 | 10.246 | 20 | −223.94568 |  | 0.2150 |
| VASP | r2scan+rvv10 (spin) | 500 | Fe8O12 | 10.246 | 20 | −224.32247 |  | 0.3780 |
| VASP | r2scan+rvv10 (spin) | 600 | Fe4O6 | 9.866 | 6 | −113.00785 | 0.116 | 0.0032 |
| VASP | r2scan+rvv10 (spin) | 500 | Fe2O2H2Br2 | 14.710 | 15 | −82.99072 |  | 0.1360 |
| VASP | r2scan+rvv10 (spin) | 600 | Fe2O2H2Br2 | 14.443 | 15 | −83.12535 | −0.067 | 0.0241 |
| VASP | r2scan+rvv10 (spin) | 600 | Fe2O2H2Br2 | 14.443 | 60 | −83.12805 | 0.018 | 0.0231 |
| VASP | r2scan+rvv10 | 500 | Fe2O2H2Br2 | 14.443 | 28 | −79.38725 |  | 1.2530 |
| VASP | r2scan+rvv10 (spin) | 500 | Fe2O2H2Br2 | 14.443 | 28 | −83.00486 |  | 0.0619 |
| VASP | r2scan+rvv10 (spin) | 500 | Fe2O2H2Br2 | 14.443 | 28 | −82.97723 |  | 0.1328 |
| VASP | r2scan+rvv10 (spin) | 500 | Fe4O4H4Br4 | 14.443 | 18 | −166.00318 |  | 0.0641 |
| VASP | r2scan+rvv10 (spin) | 500 | Fe2O2H2Br2 | 14.443 | 29 | −83.00546 |  | 0.0617 |
| VASP | r2scan+rvv10 (spin) | 500 | Fe4O4H4Br4 | 14.443 | 18 | −165.97796 |  | 0.1396 |
| VASP | r2scan+rvv10 (spin) | 500 | Fe4O4H4Br4 | 14.443 | 18 | −166.01888 |  | 0.0619 |
| VASP | r2scan+rvv10 (spin) | 500 | Fe4O4H4Br4 | 14.443 | 17 | −165.99752 |  | 0.0612 |
| VASP | r2scan+rvv10 (spin) | 600 | Fe2O2H2Br2 | 14.443 | 58 | −83.12809 | 0.017 | 0.0227 |
| VASP | r2scan+rvv10 (spin) | 500 | Br8Fe3 | 34.688 | 8 | −157.32634 |  | 0.1524 |
| VASP | r2scan+rvv10 (spin) | 600 | Br8Fe3 | 29.388 | 8 | −157.75153 | −0.004 | 0.0129 |
| VASP | r2scan+rvv10 (spin) | 600 | Br8Fe3 | 29.345 | 8 | −157.75148 | −0.000 | 0.0013 |
| VASP | r2scan+rvv10 (spin) | 600 | Br8Fe3 | 29.345 | 24 | −157.75185 | 0.059 | 0.0027 |
| VASP | r2scan+rvv10 | 500 | Br8Fe3 | 29.345 | 12 | −150.27722 |  | 1.3253 |
| VASP | r2scan+rvv10 (spin) | 500 | Br8Fe3 | 29.345 | 12 | −157.55442 |  | 0.0068 |
| VASP | r2scan+rvv10 (spin) | 500 | Br8Fe3 | 29.345 | 12 | −157.45133 |  | 0.1709 |
| VASP | r2scan+rvv10 (spin) | 500 | Br16Fe6 | 29.345 | 8 | −315.32886 |  | 0.1545 |
| VASP | r2scan+rvv10 (spin) | 500 | Br8Fe3 | 29.345 | 13 | −157.55475 |  | 0.0073 |
| VASP | r2scan+rvv10 (spin) | 500 | Br8Fe3 | 29.345 | 12 | −157.53053 |  | 0.4487 |
| VASP | r2scan+rvv10 (spin) | 500 | Br16Fe6 | 29.345 | 6 | −315.36710 |  | 0.1517 |
| VASP | r2scan+rvv10 (spin) | 500 | Br16Fe6 | 29.345 | 6 | −314.87209 |  | 0.1358 |
| VASP | r2scan+rvv10 (spin) | 600 | Br16Fe6 | 29.049 | 4 | −315.77366 | 0.012 | 0.0148 |
| VASP | r2scan+rvv10 (spin) | 600 | Br16Fe6 | 29.078 | 6 | −315.78273 | −0.019 | 0.0057 |
| VASP | r2scan+rvv10 (spin) | 600 | Br16Fe6 | 29.078 | 13 | −315.78282 | 0.025 | 0.0052 |
| VASP | r2scan+rvv10 (spin) | 500 | Br8Fe3 | 34.688 | 13 | −157.32563 |  | 0.1520 |
| VASP | r2scan+rvv10 (spin) | 500 | Br8Fe3 | 34.688 | 13 | −157.25616 |  | 0.1159 |
| VASP | r2scan+rvv10 (spin) | 500 | Br16Fe6 | 34.688 | 8 | −314.86431 |  | 0.1633 |
| VASP | r2scan+rvv10 (spin) | 500 | Co3Fe2 | 11.357 | 18 | −72.89696 |  | 0.0546 |
| VASP | r2scan+rvv10 (spin) | 600 | Co3Fe2 | 11.151 | 21 | −73.14952 | 0.083 | 0.0026 |
| VASP | r2scan+rvv10 | 500 | Co3Fe2 | 11.151 | 60 | −67.16728 |  | 0.0397 |
| VASP | r2scan+rvv10 (spin) | 500 | Co3Fe2 | 11.151 | 60 | −72.93916 |  | 0.0220 |
| VASP | r2scan+rvv10 (spin) | 500 | Co3Fe2 | 11.151 | 60 | −71.16465 |  | 0.2733 |
| VASP | r2scan+rvv10 (spin) | 500 | Co3Fe2 | 11.151 | 60 | −71.46927 |  | 0.6108 |
| VASP | r2scan+rvv10 (spin) | 500 | Co3Fe2 | 11.151 | 60 | −71.16465 |  | 0.2712 |
| VASP | r2scan+rvv10 (spin) | 500 | Co3Fe2 | 11.151 | 60 | −71.46148 |  | 0.8993 |
| VASP | r2scan+rvv10 (spin) | 500 | Co6Fe4 | 11.151 | 62 | −141.33468 |  | 0.4890 |
| VASP | r2scan+rvv10 (spin) | 500 | Co3Fe2 | 11.151 | 65 | −72.93231 |  | 0.0169 |
| VASP | r2scan+rvv10 (spin) | 500 | Co6Fe4 | 11.151 | 40 | −144.47707 |  | 0.4966 |
| VASP | r2scan+rvv10 (spin) | 500 | Co6Fe4 | 11.151 | 62 | −141.16559 |  | 0.2783 |
| VASP | r2scan+rvv10 (spin) | 600 | Co3Fe2 | 11.151 | 87 | −73.17594 | 0.108 | 0.0183 |
